# More states and competing phases in DFT: ZrBClO3

DFT here is VASP in r²SCAN+rVV10.

S1570, as DFT relaxed it:
P212121; a 3.441, b 7.049, c 10.479, α 90.0, β 90.0, γ 90.0
Zr 4a 0.707 0.028 0.762
B 4a 0.994 0.306 0.926
Cl 4a 0.736 0.322 0.605
O 4a 0.745 0.148 0.965
O 4a 0.209 0.225 0.811
O 4a 0.185 0.972 0.636
Zr has 9 Cl/O at 2.15–2.78 Å; B has 4 O at 1.46–1.52 Å.

The relaxation of S1570 on the coarser k-mesh, printed by the script:
step   energy/eV  volume/Å³  force/(eV/Å)  pressure/GPa  cycles
   1  -286.13113    250.696        0.1546         2.665      10
   2  -286.16445    254.143        0.0057         0.009      11

VASP's OSZICAR for S1570, on the final 7×4×2 k-mesh:
       N       E                     dE             d eps       ncg     rms          rms(c)
DAV:   1    -0.287011723911E+03   -0.28701E+03   -0.82437E+00  7184   0.148E+01    0.460E+00
DAV:   2    -0.286168795768E+03    0.84293E+00   -0.13078E+00  8024   0.109E+01    0.170E+00
DAV:   3    -0.286170569269E+03   -0.17735E-02   -0.29627E-01  7968   0.237E+00    0.110E+00
DAV:   4    -0.286173632729E+03   -0.30635E-02   -0.98640E-02  8112   0.234E+00    0.542E-01
DAV:   5    -0.286166135880E+03    0.74968E-02   -0.20132E-02  8008   0.116E+00    0.161E-01
DAV:   6    -0.286166480065E+03   -0.34419E-03   -0.51882E-03  8048   0.487E-01    0.654E-02
DAV:   7    -0.286166408362E+03    0.71703E-04   -0.57815E-04  7904   0.200E-01    0.468E-02
DAV:   8    -0.286166399173E+03    0.91897E-05   -0.36019E-04  7688   0.140E-01    0.240E-02
DAV:   9    -0.286166391100E+03    0.80731E-05   -0.84000E-05  6960   0.910E-02    0.107E-02
DAV:  10    -0.286166388957E+03    0.21429E-05   -0.90040E-06  3648   0.310E-02
   1 F= -.28616639E+03 E0= -.28616639E+03  d E =-.145791E-40

S9, as DFT relaxed it:
P21/m; a 5.594, b 6.440, c 8.127, α 90.0, β 99.0, γ 90.0
Zr 2e 0.633 0.750 0.989
Zr 2e 0.074 0.250 0.415
B 2e 0.857 0.250 0.020
B 2e 0.914 0.250 0.706
Cl 2e 0.462 0.750 0.675
Cl 2e 0.408 0.250 0.683
O 4f 0.095 0.575 0.391
O 4f 0.697 0.074 0.013
O 2e 0.991 0.250 0.874
O 2e 0.056 0.250 0.161
Zr has 7 or 8 Cl/O at 2.05–2.81 Å; B has 3 or 4 O at 1.36–1.50 Å.

The relaxation of S9 on the coarser k-mesh, printed by the script:
step   energy/eV  volume/Å³  force/(eV/Å)  pressure/GPa  cycles
   1  -288.47943    287.158        0.1887         1.922       9
   2  -288.51098    289.149        0.0366         0.087      10

VASP's OSZICAR for S9, on the final 4×4×3 k-mesh:
       N       E                     dE             d eps       ncg     rms          rms(c)
DAV:   1    -0.288850052765E+03   -0.28885E+03   -0.77709E+00  5896   0.156E+01    0.324E+00
DAV:   2    -0.288564290239E+03    0.28576E+00   -0.48873E-01  7136   0.632E+00    0.154E+00
DAV:   3    -0.288554376037E+03    0.99142E-02   -0.13149E-01  6488   0.141E+00    0.805E-01
DAV:   4    -0.288555638820E+03   -0.12628E-02   -0.40897E-02  7016   0.156E+00    0.338E-01
DAV:   5    -0.288553032467E+03    0.26064E-02   -0.77966E-03  7048   0.714E-01    0.107E-01
DAV:   6    -0.288553092784E+03   -0.60317E-04   -0.18063E-03  6832   0.244E-01    0.355E-02
DAV:   7    -0.288553085401E+03    0.73835E-05   -0.13616E-04  6464   0.868E-02    0.301E-02
DAV:   8    -0.288553073744E+03    0.11657E-04   -0.10106E-04  6392   0.802E-02    0.947E-03
DAV:   9    -0.288553070951E+03    0.27924E-05   -0.12474E-05  3552   0.388E-02
   1 F= -.28855307E+03 E0= -.28855307E+03  d E =-.149297E-27

S11, as DFT relaxed it:
C2/m; a 16.554, b 6.417, c 5.757, α 90.0, β 98.7, γ 90.0
Zr 4i 0.593 0.000 0.175
Zr 4i 0.594 0.500 0.419
B 4i 0.580 0.500 0.956
B 4i 0.589 0.000 0.645
Cl 4i 0.804 0.500 0.125
Cl 4i 0.765 0.000 0.390
O 8j 0.592 0.823 0.494
O 4i 0.967 0.500 0.187
O 8j 0.903 0.174 0.906
O 4i 0.539 0.500 0.730
Zr has 7 Cl/O at 2.09–2.61 Å; B has 3 or 4 Cl/O at 1.37–2.05 Å.

The relaxation of S11 on the coarser k-mesh, printed by the script:
step   energy/eV  volume/Å³  force/(eV/Å)  pressure/GPa  cycles
   1  -288.42387    300.278        0.2416         1.697       9
   2  -288.42438    306.219        0.2014         0.309      11
   3  -288.45323    302.564        0.0406         0.185      10
   4  -288.45391    302.265         0.006         0.048      12

VASP's OSZICAR for S11, on the final 4×4×3 k-mesh:
       N       E                     dE             d eps       ncg     rms          rms(c)
DAV:   1    -0.288695136032E+03   -0.28870E+03   -0.73158E+00  7294   0.154E+01    0.300E+00
DAV:   2    -0.288480543305E+03    0.21459E+00   -0.39778E-01  8840   0.542E+00    0.152E+00
DAV:   3    -0.288467302288E+03    0.13241E-01   -0.12183E-01  7424   0.132E+00    0.711E-01
DAV:   4    -0.288468137373E+03   -0.83509E-03   -0.29082E-02  8632   0.135E+00    0.275E-01
DAV:   5    -0.288466452900E+03    0.16845E-02   -0.54895E-03  8624   0.582E-01    0.104E-01
DAV:   6    -0.288466423887E+03    0.29014E-04   -0.88336E-04  8304   0.150E-01    0.323E-02
DAV:   7    -0.288466417757E+03    0.61295E-05   -0.96938E-05  8432   0.611E-02    0.229E-02
DAV:   8    -0.288466405271E+03    0.12486E-04   -0.13729E-05  4896   0.421E-02    0.661E-03
DAV:   9    -0.288466406167E+03   -0.89601E-06   -0.16617E-05  4736   0.164E-02
   1 F= -.28846641E+03 E0= -.28846641E+03  d E =-.112853E-40

S13, as DFT relaxed it:
P21; a 9.796, b 7.115, c 9.814, α 90.0, β 105.8, γ 90.0
Zr 2a 0.465 0.749 0.942
Zr 2a 0.994 0.243 0.551
Zr 2a 0.055 0.733 0.021
Zr 2a 0.447 0.769 0.501
B 2a 0.025 0.980 0.748
B 2a 0.254 0.472 0.032
B 2a 0.487 0.484 0.755
B 2a 0.748 0.536 0.518
Cl 2a 0.358 0.044 0.817
Cl 2a 0.137 0.520 0.678
Cl 2a 0.171 0.032 0.139
Cl 2a 0.677 0.972 0.628
O 2a 0.110 0.446 0.013
O 2a 0.494 0.462 0.897
O 2a 0.019 0.956 0.608
O 2a 0.345 0.330 0.057
O 2a 0.288 0.660 0.024
O 2a 0.996 0.164 0.778
O 2a 0.060 0.840 0.840
O 2a 0.161 0.173 0.485
O 2a 0.219 0.843 0.472
O 2a 0.607 0.562 0.509
O 2a 0.547 0.167 0.289
O 2a 0.489 0.842 0.323
Zr has 5 to 7 Cl/O at 1.94–2.68 Å, not counting longer bonds; B has 3 O at 1.32–1.41 Å.

The relaxation of S13 on the coarser k-mesh, printed by the script:
step   energy/eV  volume/Å³  force/(eV/Å)  pressure/GPa  cycles
   1  -576.95304    658.559        0.2923         1.202      10
   2  -576.93525    650.517        0.3205         1.967      10
   3  -577.00382    658.573        0.1857         0.106      12
   4  -577.00649    658.201        0.0643         0.014      11
   5  -577.00692    658.152        0.0119         0.024      12

VASP's OSZICAR for S13, on the final 3×3×3 k-mesh:
       N       E                     dE             d eps       ncg     rms          rms(c)
DAV:   1    -0.577475800339E+03   -0.57748E+03   -0.14574E+01  5712   0.161E+01    0.420E+00
DAV:   2    -0.577034569266E+03    0.44123E+00   -0.79435E-01  6600   0.553E+00    0.214E+00
DAV:   3    -0.577011209130E+03    0.23360E-01   -0.27505E-01  5864   0.142E+00    0.103E+00
DAV:   4    -0.577014838023E+03   -0.36289E-02   -0.86694E-02  6360   0.172E+00    0.492E-01
DAV:   5    -0.577008400995E+03    0.64370E-02   -0.17559E-02  6504   0.779E-01    0.145E-01
DAV:   6    -0.577008658294E+03   -0.25730E-03   -0.28814E-03  6352   0.188E-01    0.491E-02
DAV:   7    -0.577008684695E+03   -0.26401E-04   -0.50168E-04  6240   0.101E-01    0.500E-02
DAV:   8    -0.577008643587E+03    0.41108E-04   -0.80507E-05  5088   0.610E-02    0.205E-02
DAV:   9    -0.577008637557E+03    0.60298E-05   -0.30605E-05  3032   0.299E-02
   1 F= -.57700864E+03 E0= -.57700864E+03  d E =-.451714E-42

S15, as DFT relaxed it:
I4/m; a 10.957, b 10.957, c 6.400, α 90.0, β 90.0, γ 90.0
Zr 8h 0.813 0.725 0.000
B 8h 0.226 0.573 0.000
Cl 8h 0.035 0.790 0.000
O 16i 0.145 0.255 0.675
O 8h 0.193 0.454 0.000
Zr has 7 Cl/O at 1.96–2.65 Å; B has 3 O at 1.35–1.39 Å.

The relaxation of S15 on the coarser k-mesh, printed by the script:
step   energy/eV  volume/Å³  force/(eV/Å)  pressure/GPa  cycles
   1  -288.17575    380.558        0.3029         1.195      12
   2  -288.19509    384.189        0.0105          0.01      10

VASP's OSZICAR for S15, on the final 4×3×3 k-mesh:
       N       E                     dE             d eps       ncg     rms          rms(c)
DAV:   1    -0.288550581430E+03   -0.28855E+03   -0.71656E+00  4902   0.154E+01    0.329E+00
DAV:   2    -0.288208857129E+03    0.34172E+00   -0.58372E-01  5632   0.673E+00    0.156E+00
DAV:   3    -0.288196626444E+03    0.12231E-01   -0.16103E-01  4934   0.155E+00    0.822E-01
DAV:   4    -0.288198446441E+03   -0.18200E-02   -0.53126E-02  5672   0.177E+00    0.384E-01
DAV:   5    -0.288194603250E+03    0.38432E-02   -0.10154E-02  5698   0.812E-01    0.116E-01
DAV:   6    -0.288194812579E+03   -0.20933E-03   -0.17653E-03  5144   0.205E-01    0.313E-02
DAV:   7    -0.288194887711E+03   -0.75132E-04   -0.23501E-04  5552   0.883E-02    0.402E-02
DAV:   8    -0.288194848659E+03    0.39052E-04   -0.98430E-05  5064   0.863E-02    0.642E-03
DAV:   9    -0.288194825530E+03    0.23129E-04   -0.20973E-05  3728   0.203E-02    0.612E-03
DAV:  10    -0.288194817907E+03    0.76231E-05   -0.28786E-06  2896   0.150E-02    0.211E-03
DAV:  11    -0.288194815740E+03    0.21667E-05   -0.14543E-06  2880   0.830E-03
   1 F= -.28819482E+03 E0= -.28819482E+03  d E =-.523845E-27

S20, as DFT relaxed it:
C2/c; a 9.925, b 9.883, c 5.725, α 90.0, β 93.6, γ 90.0
Zr 8f 0.366 0.610 0.019
B 8f 0.126 0.429 0.704
Cl 8f 0.896 0.774 0.933
O 4e 0.000 0.471 0.750
O 4e 0.000 0.982 0.250
O 8f 0.239 0.510 0.748
O 8f 0.839 0.314 0.912
Zr has 8 Cl/O at 2.12–2.63 Å; B has 3 O at 1.36–1.39 Å.

The relaxation of S20 on the coarser k-mesh, printed by the script:
step   energy/eV  volume/Å³  force/(eV/Å)  pressure/GPa  cycles
   1   -288.3703    277.679        0.1833         1.846      10
   2  -288.39151    280.047        0.0509        -0.027      12
   3  -288.39159    280.637        0.0496        -0.161      10
   4  -288.39333    280.233        0.0046         0.008      11

VASP's OSZICAR for S20, on the final 4×4×4 k-mesh:
       N       E                     dE             d eps       ncg     rms          rms(c)
DAV:   1    -0.288704403536E+03   -0.28870E+03   -0.73060E+00  6710   0.152E+01    0.325E+00
DAV:   2    -0.288413028776E+03    0.29137E+00   -0.52782E-01  8120   0.599E+00    0.163E+00
DAV:   3    -0.288397638909E+03    0.15390E-01   -0.12813E-01  7692   0.182E+00    0.822E-01
DAV:   4    -0.288397952891E+03   -0.31398E-03   -0.34080E-02  7968   0.135E+00    0.292E-01
DAV:   5    -0.288397148726E+03    0.80416E-03   -0.51854E-03  7760   0.569E-01    0.130E-01
DAV:   6    -0.288397154043E+03   -0.53174E-05   -0.14951E-03  7632   0.269E-01    0.508E-02
DAV:   7    -0.288397110551E+03    0.43493E-04   -0.16388E-04  7440   0.120E-01    0.290E-02
DAV:   8    -0.288397111626E+03   -0.10755E-05   -0.12407E-04  7192   0.663E-02    0.162E-02
DAV:   9    -0.288397105219E+03    0.64073E-05   -0.19936E-05  4776   0.457E-02
   1 F= -.28839711E+03 E0= -.28839711E+03  d E =-.466979E-46

S39, as DFT relaxed it:
Cmc21; a 6.307, b 9.028, c 9.628, α 90.0, β 90.0, γ 90.0
Zr 4a 0.500 0.619 0.083
Zr 4a 0.500 0.164 0.926
B 4a 0.500 0.192 0.370
B 4a 0.500 0.013 0.662
Cl 4a 0.500 0.561 0.347
Cl 4a 0.500 0.329 0.143
O 8b 0.323 0.262 0.424
O 8b 0.680 0.956 0.582
O 4a 0.500 0.827 0.195
O 4a 0.500 0.950 0.813
Zr has 8 Cl/O at 2.13–2.80 Å; B has 3 or 4 O at 1.38–1.57 Å.

The relaxation of S39 on the coarser k-mesh, printed by the script:
step   energy/eV  volume/Å³  force/(eV/Å)  pressure/GPa  cycles
   1  -288.14845    271.545        0.1845         2.045       9
   2  -288.17298    274.119        0.0357        -0.012      12

VASP's OSZICAR for S39, on the final 5×5×3 k-mesh:
       N       E                     dE             d eps       ncg     rms          rms(c)
DAV:   1    -0.288662297777E+03   -0.28866E+03   -0.75901E+00  5200   0.151E+01    0.368E+00
DAV:   2    -0.288182605844E+03    0.47969E+00   -0.75753E-01  5984   0.804E+00    0.158E+00
DAV:   3    -0.288175159440E+03    0.74464E-02   -0.20386E-01  5544   0.181E+00    0.912E-01
DAV:   4    -0.288178016153E+03   -0.28567E-02   -0.68128E-02  6072   0.205E+00    0.457E-01
DAV:   5    -0.288172743524E+03    0.52726E-02   -0.13905E-02  5976   0.968E-01    0.150E-01
DAV:   6    -0.288172890693E+03   -0.14717E-03   -0.26065E-03  5744   0.278E-01    0.468E-02
DAV:   7    -0.288172890233E+03    0.46010E-06   -0.39153E-04  5856   0.120E-01    0.377E-02
DAV:   8    -0.288172859554E+03    0.30679E-04   -0.90485E-05  5600   0.876E-02    0.837E-03
DAV:   9    -0.288172859452E+03    0.10231E-06   -0.91147E-06  2800   0.275E-02
   1 F= -.28817286E+03 E0= -.28817286E+03  d E =-.276471E-48
